# Adsorption, meant for HSE06, for S13: RbCu2BO3

Its self-consistent runs, the preliminary ones and those for corrections included. Energies and band edges depend on the cutoff and k-points, and different programs and functionals share no zero. A gap that is reported also takes in k-points off these meshes
| Program | Functional | Cutoff (eV) | Cell | Å³/atom | k-points | Energy (eV) | Band edges on its mesh (eV) | Pressure (GPa) | Largest force (eV/Å) |
| --- | --- | --- | --- | --- | --- | --- | --- | --- | --- |
| Our DFT code | r2scan+rvv10 | 500 | Rb4Cu8B4O12 | 16.562 | 10 | −73603.48081 | 5.5206 7.6852 | −0.139 | 0.1033 |
| Our DFT code | r2scan+rvv10 | 500 | Rb4Cu8B4O12 | 16.464 | 10 | −73603.48346 | 5.5799 7.7567 | 0.000 | 0.0079 |
| Our DFT code | r2scan+rvv10 | 500 | Rb4Cu8B4O12 | 16.464 | 28 | −73603.48342 | 5.5799 7.7567 | 0.000 | 0.0078 |
| Our DFT code | r2scan+rvv10 | 500 | O24Rb8Cu16B8 | 33.226 | 4 | −147205.08056 | 0.8335 3.0192 | −0.029 | 0.0172 |
| Our DFT code | r2scan+rvv10 (spin) | 500 | O24Rb8Cu16B8H1 | 32.643 | 4 | −147220.16460 | 0.8855 1.6163 | 0.069 | 0.4625 |
| Our DFT code | r2scan+rvv10 (spin) | 500 | O24Rb8Cu16B8H1 | 32.643 | 4 | −147218.93144 |  | 0.126 | 0.8598 |
| Our DFT code | r2scan+rvv10 (spin) | 500 | O24Rb8Cu16B8H1 | 32.643 | 4 | −147219.86441 | 0.7295 1.7772 | 0.024 | 0.3260 |
| Our DFT code | r2scan+rvv10 (spin) | 500 | O24Rb8Cu16B8H1 | 32.643 | 4 | −147219.86441 | 0.7294 1.7772 | 0.024 | 0.3260 |
| Our DFT code | r2scan+rvv10 (spin) | 500 | O24Rb8Cu16B8H1 | 32.643 | 4 | −147219.86357 | 0.7273 1.7798 | 0.024 | 0.3336 |
| Our DFT code | r2scan+rvv10 (spin) | 500 | O24Rb8Cu16B8H1 | 32.643 | 4 | −147218.85208 |  | −0.043 | 0.5739 |
| Our DFT code | r2scan+rvv10 (spin) | 500 | O24Rb8Cu16B8H1 | 32.643 | 4 | −147220.17903 | 0.8366 1.6207 | 0.040 | 0.4443 |
| Our DFT code | r2scan+rvv10 (spin) | 500 | O24Rb8Cu16B8H1 | 32.643 | 4 | −147219.87246 | 0.7036 1.7377 | −0.010 | 0.1388 |
| Our DFT code | r2scan+rvv10 (spin) | 500 | O24Rb8Cu16B8H1 | 32.643 | 4 | −147219.87261 | 0.7058 1.7296 | −0.010 | 0.1404 |
| Our DFT code | r2scan+rvv10 (spin) | 500 | O24Rb8Cu16B8H1 | 32.643 | 8 | −147220.17987 | 0.8518 1.6202 | 0.040 | 0.4443 |
| Our DFT code | r2scan+rvv10 | 500 | O24Rb8Cu16B8 | 33.226 | 6 | −147205.08120 | 0.8333 3.0191 | −0.030 | 0.0171 |
| Our DFT code | r2scan+rvv10 | 500 | H2 | 975.000 | 1 | −31.80144 | −10.7585 0.1427 | 0.000 | 0.0074 |
